# Searches of neighbouring compositions: AlAsXeO5

DFT here is VASP in r²SCAN+rVV10. “The potential” is a learned interatomic potential.

XeO4, as DFT relaxed it:
P1; a 4.226, b 8.405, c 14.929, α 76.9, β 89.3, γ 75.7
Xe 0.993 0.637 0.098
Xe 0.616 0.400 0.908
Xe 0.347 0.958 0.869
Xe 0.261 0.080 0.137
O 0.148 0.387 0.478
O 0.461 0.650 0.528
O 0.203 0.998 0.400
O 0.681 0.055 0.602
O 0.926 0.982 0.403
O 0.405 0.039 0.606
O 0.916 0.339 0.458
O 0.693 0.698 0.547
O 0.187 0.722 0.707
O 0.677 0.331 0.266
O 0.912 0.343 0.677
O 0.427 0.679 0.313
O 0.421 0.316 0.299
O 0.930 0.706 0.740
O 0.182 0.358 0.693
O 0.697 0.694 0.329
O–O contacts of 1.21 Å.

The relaxation of XeO4 on the coarser k-mesh, printed by the script:
step   energy/eV  volume/Å³  force/(eV/Å)  pressure/GPa  cycles
   1  -186.70274    518.841        0.1468        -0.027      19
   2  -186.70954    508.527         0.161         0.051      11
   3  -186.71869    499.071         0.039        -0.008      13
   4  -186.72234    499.665        0.0507        -0.065      13
   5  -186.72448    502.239         0.065        -0.096      10
   6  -186.72732    504.159        0.1543        -0.158      11
   7  -186.72987    502.738        0.2904        -0.227      10
   8  -186.73378    499.834        0.1253        -0.097      11
   9  -186.73657    499.948        0.0903        -0.079      10
  10  -186.73797    502.648        0.1601        -0.159      13
  11  -186.73722    502.427        0.3031         0.086      10
  12  -186.73993    499.746        0.0821        -0.043      10
  13  -186.74073    498.836        0.1923         0.005      10
  14  -186.74184    499.068        0.0954        -0.052      11
  15  -186.74278    501.041        0.1354        -0.139      11
  16  -186.74359    502.248        0.0578        -0.063      11
  17  -186.74467    500.956        0.1059        -0.086      11
  18  -186.74523    498.734        0.2603        -0.121      11
  19   -186.7458     497.15        0.2124        -0.043      10
  20  -186.74662    498.957        0.1032        -0.051      11
  21   -186.7473     500.95        0.1397        -0.101      11
  22  -186.74774    500.574        0.1968        -0.088      11
  23  -186.74783    499.422        0.1451         0.002      11
  24  -186.74837    499.282        0.1592         -0.08      11
  25  -186.74872    500.085        0.0799        -0.064      11
  26  -186.74895    500.077        0.0416        -0.065      10
  27  -186.74913    498.272        0.0638        -0.072      10
  28  -186.74918    498.517        0.1016        -0.073      11
  29  -186.74904    500.406        0.1108        -0.022      11
  30  -186.74932    500.398        0.0815        -0.072      10
  31  -186.74966    499.297        0.0389        -0.037      10
  32   -186.7497    498.584        0.0296        -0.045      10
  33  -186.74949    496.719         0.064         -0.05      11
  34  -186.74987    498.299         0.064        -0.055      11
  35  -186.74975    500.926        0.0433        -0.062      11
  36  -186.74983    500.916        0.0355        -0.084      10
  37  -186.74645    497.187        0.3429        -0.085      12
  38  -186.74989    500.152        0.0304        -0.044      11
  39  -186.74998    500.223        0.0404        -0.076      10
  40  -186.74978     499.63        0.0938        -0.078      11
  41  -186.75003    499.895        0.0217        -0.044       9

VASP's OSZICAR for XeO4, on the final 6×3×2 k-mesh:
       N       E                     dE             d eps       ncg     rms          rms(c)
DAV:   1     0.129534382715E+04    0.12953E+04   -0.61150E+04  7200   0.144E+03
DAV:   2    -0.206080046845E+02   -0.13160E+04   -0.12398E+04 12056   0.645E+02
DAV:   3    -0.218064212467E+03   -0.19746E+03   -0.18865E+03 10152   0.207E+02
DAV:   4    -0.227069666430E+03   -0.90055E+01   -0.89648E+01 11112   0.684E+01
DAV:   5    -0.227306930099E+03   -0.23726E+00   -0.23668E+00 10480   0.828E+00
DAV:   6    -0.227324241639E+03   -0.17312E-01   -0.17291E-01 11408   0.253E+00    0.172E+01
DAV:   7    -0.186053576685E+03    0.41271E+02   -0.92546E+00 10632   0.230E+01    0.117E+01
DAV:   8    -0.186715221009E+03   -0.66164E+00   -0.38075E+00 10656   0.112E+01    0.493E+00
DAV:   9    -0.186647961878E+03    0.67259E-01   -0.51684E-01 10952   0.422E+00    0.291E+00
DAV:  10    -0.186739235429E+03   -0.91274E-01   -0.27095E-01  9952   0.325E+00    0.949E-01
DAV:  11    -0.186752266044E+03   -0.13031E-01   -0.25221E-02 10200   0.840E-01    0.516E-01
DAV:  12    -0.186750107659E+03    0.21584E-02   -0.70149E-03 11064   0.548E-01    0.235E-01
DAV:  13    -0.186750366967E+03   -0.25931E-03   -0.18933E-03 10880   0.270E-01    0.577E-02
DAV:  14    -0.186750313529E+03    0.53439E-04   -0.31137E-04 11288   0.104E-01    0.310E-02
DAV:  15    -0.186750117756E+03    0.19577E-03   -0.22097E-04 10824   0.983E-02    0.242E-02
DAV:  16    -0.186749963127E+03    0.15463E-03   -0.97132E-05 10560   0.696E-02    0.200E-02
DAV:  17    -0.186749872354E+03    0.90773E-04   -0.81818E-05 10592   0.787E-02    0.191E-02
DAV:  18    -0.186749884791E+03   -0.12438E-04   -0.74231E-05 10528   0.557E-02    0.973E-03
DAV:  19    -0.186749890942E+03   -0.61502E-05   -0.10288E-05  6016   0.255E-02    0.972E-03
DAV:  20    -0.186749904416E+03   -0.13475E-04   -0.48169E-06  5792   0.208E-02    0.536E-03
DAV:  21    -0.186749910586E+03   -0.61701E-05   -0.36181E-06  5440   0.156E-02    0.341E-03
DAV:  22    -0.186749913778E+03   -0.31916E-05   -0.19002E-06  4808   0.110E-02
   1 F= -.18674991E+03 E0= -.18674991E+03  d E =-.100385E-26  mag=    16.0000

XeO3, as DFT relaxed it:
P1; a 4.256, b 8.041, c 12.955, α 81.9, β 87.6, γ 77.6
Xe 0.314 0.368 0.596
Xe 0.928 0.241 0.327
Xe 0.006 0.894 0.671
Xe 0.621 0.767 0.402
O 0.574 0.139 0.881
O 0.360 0.996 0.117
O 0.874 0.339 0.038
O 0.301 0.131 0.864
O 0.135 0.377 0.033
O 0.634 0.002 0.134
O 0.496 0.531 0.835
O 0.156 0.636 0.187
O 0.798 0.758 0.964
O 0.778 0.498 0.811
O 0.059 0.795 0.960
O 0.438 0.604 0.162
O–O contacts of 1.21 Å.

The relaxation of XeO3 on the coarser k-mesh, printed by the script:
step   energy/eV  volume/Å³  force/(eV/Å)  pressure/GPa  cycles
   1  -163.44226    447.166        0.1475        -0.012      22
   2  -163.44462    438.272        0.1637          0.07      11
   3  -163.45446    431.419         0.052         0.014      12
   4   -163.4566     433.19        0.0296        -0.037      13
   5  -163.45923    434.898        0.0725        -0.078      11
   6  -163.46258     434.32         0.172        -0.132      11
   7  -163.46547    431.597          0.36        -0.233      12
   8    -163.469    429.458        0.1087        -0.056      11
   9  -163.47377    429.078        0.1336        -0.056      11
  10  -163.47182    430.287        0.7171        -0.432      13
  11   -163.4787    434.285        0.2273          0.06      11
  12  -163.47701    433.799        0.9483        -0.336      13
  13  -163.48278    430.659        0.2719        -0.058      12
  14   -163.4837    426.984        0.3641        -0.156      11
  15  -163.48485    429.215        0.2166        -0.051      11
  16  -163.48466    431.926         0.248        -0.036      11
  17  -163.48652    430.829        0.2002        -0.098      11
  18  -163.48623    430.927        0.5081        -0.104      11
  19  -163.48769    430.411        0.2606        -0.047      10
  20  -163.48861    428.817        0.4384        -0.128      10
  21  -163.48988    428.708        0.1381        -0.042      10
  22  -163.49036    428.112        0.2063        -0.064      11
  23  -163.49097    428.711        0.0678        -0.029       9
  24   -163.4914    430.162        0.0374        -0.024      11
  25  -163.49163    430.308          0.06        -0.054      11
  26  -163.49171    429.497        0.0616        -0.031      10
  27  -163.49153    427.693        0.0378        -0.007      10
  28  -163.49179    428.662        0.0167        -0.019      11

VASP's OSZICAR for XeO3, on the final 6×3×2 k-mesh:
       N       E                     dE             d eps       ncg     rms          rms(c)
DAV:   1     0.997141120028E+03    0.99714E+03   -0.48858E+04  5920   0.141E+03
DAV:   2    -0.350012472565E+02   -0.10321E+04   -0.97749E+03  9928   0.611E+02
DAV:   3    -0.188206032580E+03   -0.15320E+03   -0.14663E+03  8336   0.194E+02
DAV:   4    -0.195408898983E+03   -0.72029E+01   -0.71742E+01  9216   0.685E+01
DAV:   5    -0.195570671926E+03   -0.16177E+00   -0.16134E+00  8776   0.714E+00
DAV:   6    -0.195582545358E+03   -0.11873E-01   -0.11862E-01  9336   0.227E+00    0.149E+01
DAV:   7    -0.162977123075E+03    0.32605E+02   -0.72139E+00  8744   0.215E+01    0.101E+01
DAV:   8    -0.163465521804E+03   -0.48840E+00   -0.28492E+00  8808   0.104E+01    0.429E+00
DAV:   9    -0.163416768767E+03    0.48753E-01   -0.39859E-01  9280   0.397E+00    0.251E+00
DAV:  10    -0.163485846012E+03   -0.69077E-01   -0.20307E-01  8256   0.307E+00    0.823E-01
DAV:  11    -0.163495144070E+03   -0.92981E-02   -0.19910E-02  8736   0.785E-01    0.447E-01
DAV:  12    -0.163493276563E+03    0.18675E-02   -0.54916E-03  9112   0.509E-01    0.204E-01
DAV:  13    -0.163493512353E+03   -0.23579E-03   -0.12593E-03  9056   0.233E-01    0.627E-02
DAV:  14    -0.163493454440E+03    0.57913E-04   -0.36799E-04  9528   0.120E-01    0.298E-02
DAV:  15    -0.163493314778E+03    0.13966E-03   -0.21147E-04  9304   0.958E-02    0.219E-02
DAV:  16    -0.163493217803E+03    0.96975E-04   -0.10145E-04  8576   0.640E-02    0.179E-02
DAV:  17    -0.163493196644E+03    0.21160E-04   -0.50553E-05  8864   0.466E-02    0.156E-02
DAV:  18    -0.163493199395E+03   -0.27516E-05   -0.19121E-05  6856   0.319E-02
   1 F= -.16349320E+03 E0= -.16349320E+03  d E =-.339520E-22  mag=    12.0000

XeO2, as DFT relaxed it:
P1; a 4.284, b 12.793, c 14.495, α 69.9, β 87.9, γ 82.8
Xe 0.453 0.587 0.178
Xe 0.047 0.272 0.309
Xe 0.945 0.734 0.366
Xe 0.563 0.420 0.502
Xe 0.456 0.684 0.635
Xe 0.051 0.377 0.772
Xe 0.945 0.639 0.906
Xe 0.535 0.330 0.041
O 0.613 0.885 0.121
O 0.683 0.051 0.236
O 0.948 0.039 0.207
O 0.860 0.854 0.090
O 0.320 0.957 0.432
O 0.254 0.139 0.576
O 0.497 0.122 0.536
O 0.046 0.970 0.452
O 0.923 0.906 0.680
O 0.754 0.140 0.734
O 0.537 0.117 0.790
O 0.659 0.914 0.711
O 0.378 0.873 0.927
O 0.196 0.100 0.989
O 0.922 0.101 0.971
O 0.151 0.920 0.875
O–O contacts of 1.21 Å.

The relaxation of XeO2 on the coarser k-mesh, printed by the script:
step   energy/eV  volume/Å³  force/(eV/Å)  pressure/GPa  cycles
   1   -280.3133    759.013        0.1609        -0.003      19
   2   -280.3184    743.928        0.1765         0.076      13
   3    -280.318    733.269        0.0836         0.038      13
   4  -280.33632    742.091        0.0756        -0.058      13
   5  -280.33927    740.204        0.0993        -0.051      10
   6  -280.34224    738.024        0.1883        -0.051      13
   7  -280.34576    738.752        0.1215        -0.039      11
   8   -280.3483     742.23        0.0851        -0.046      12
   9   -280.3509    741.831        0.1703        -0.073      11
  10  -280.35435     740.24        0.2256        -0.077      11
  11  -280.35648    737.103        0.2483        -0.073      12
  12  -280.35739    736.892        0.2424         0.041      11
  13  -280.35793    739.048        0.2448        -0.061      11
  14  -280.35949    740.499        0.1899        -0.036      11
  15  -280.36006    739.842         0.032        -0.029      11

VASP's OSZICAR for XeO2, on the final 6×2×2 k-mesh:
       N       E                     dE             d eps       ncg     rms          rms(c)
DAV:   1     0.144011531955E+04    0.14401E+04   -0.72502E+04  7048   0.143E+03
DAV:   2    -0.725729071207E+02   -0.15127E+04   -0.14324E+04 11760   0.593E+02
DAV:   3    -0.313469174720E+03   -0.24090E+03   -0.23150E+03  9464   0.191E+02
DAV:   4    -0.327083185967E+03   -0.13614E+02   -0.13550E+02 10760   0.756E+01
DAV:   5    -0.327426043263E+03   -0.34286E+00   -0.34210E+00 10456   0.944E+00
DAV:   6    -0.327451644024E+03   -0.25601E-01   -0.25571E-01 11176   0.260E+00    0.172E+01
DAV:   7    -0.279688010337E+03    0.47764E+02   -0.10481E+01  9592   0.202E+01    0.117E+01
DAV:   8    -0.280341714845E+03   -0.65370E+00   -0.39078E+00 10240   0.959E+00    0.496E+00
DAV:   9    -0.280279833940E+03    0.61881E-01   -0.54138E-01 10312   0.369E+00    0.291E+00
DAV:  10    -0.280373286405E+03   -0.93452E-01   -0.27432E-01  9712   0.286E+00    0.951E-01
DAV:  11    -0.280386142798E+03   -0.12856E-01   -0.28300E-02  9888   0.753E-01    0.524E-01
DAV:  12    -0.280383798586E+03    0.23442E-02   -0.76531E-03 10912   0.488E-01    0.238E-01
DAV:  13    -0.280384197600E+03   -0.39901E-03   -0.16255E-03  9976   0.211E-01    0.773E-02
DAV:  14    -0.280384150858E+03    0.46741E-04   -0.56870E-04 10632   0.124E-01    0.352E-02
DAV:  15    -0.280384020984E+03    0.12987E-03   -0.23835E-04  9880   0.778E-02    0.215E-02
DAV:  16    -0.280383942433E+03    0.78550E-04   -0.97592E-05  9144   0.427E-02    0.171E-02
DAV:  17    -0.280383921371E+03    0.21063E-04   -0.54260E-05  8880   0.355E-02    0.149E-02
DAV:  18    -0.280383922755E+03   -0.13838E-05   -0.14516E-05  6224   0.240E-02
   1 F= -.28038392E+03 E0= -.28038392E+03  d E =-.750824E-27  mag=    16.0000

XeO, as DFT relaxed it:
P-1; a 4.328, b 11.746, c 13.139, α 116.4, β 96.7, γ 90.2
Xe 2i 0.849 0.519 0.789
Xe 2i 0.719 0.328 0.406
Xe 2i 0.281 0.172 0.594
Xe 2i 0.151 0.981 0.211
O 2i 0.695 0.169 0.090
O 2i 0.421 0.154 0.053
O 2i 0.306 0.331 0.910
O 2i 0.580 0.346 0.947
O–O contacts of 1.21 Å.

The relaxation of XeO on the coarser k-mesh, printed by the script:
step   energy/eV  volume/Å³  force/(eV/Å)  pressure/GPa  cycles
   1   -233.8782    613.984        0.1442        -0.087      18
   2  -233.88253    601.782        0.1627         0.001      13
   3   -233.8898    589.566        0.0214         0.015      15
   4  -233.89543    592.166        0.0656        -0.037      13
   5  -233.89703    593.784        0.0459        -0.039      12
   6  -233.89825    592.875        0.0109        -0.007      10
   7   -233.8989    592.871        0.0187        -0.005      10

VASP's OSZICAR for XeO, on the final 6×2×2 k-mesh:
       N       E                     dE             d eps       ncg     rms          rms(c)
DAV:   1     0.846487096965E+03    0.84649E+03   -0.48641E+04  4992   0.137E+03
DAV:   2    -0.109648005754E+03   -0.95614E+03   -0.90597E+03  8464   0.517E+02
DAV:   3    -0.256485939259E+03   -0.14684E+03   -0.14220E+03  6776   0.161E+02
DAV:   4    -0.263888499628E+03   -0.74026E+01   -0.73743E+01  7712   0.656E+01
DAV:   5    -0.264039883425E+03   -0.15138E+00   -0.15114E+00  7760   0.737E+00
DAV:   6    -0.264048572381E+03   -0.86890E-02   -0.86829E-02  8008   0.166E+00    0.122E+01
DAV:   7    -0.233560811733E+03    0.30488E+02   -0.63473E+00  6274   0.163E+01    0.831E+00
DAV:   8    -0.233884318166E+03   -0.32351E+00   -0.20197E+00  7368   0.727E+00    0.354E+00
DAV:   9    -0.233847849183E+03    0.36469E-01   -0.29988E-01  7744   0.285E+00    0.204E+00
DAV:  10    -0.233895338840E+03   -0.47490E-01   -0.13251E-01  6960   0.219E+00    0.684E-01
DAV:  11    -0.233901875386E+03   -0.65365E-02   -0.15305E-02  7192   0.610E-01    0.362E-01
DAV:  12    -0.233900841367E+03    0.10340E-02   -0.41023E-03  7776   0.396E-01    0.163E-01
DAV:  13    -0.233901174783E+03   -0.33342E-03   -0.78484E-04  7048   0.156E-01    0.545E-02
DAV:  14    -0.233901178635E+03   -0.38525E-05   -0.25281E-04  8040   0.915E-02    0.219E-02
DAV:  15    -0.233901160956E+03    0.17679E-04   -0.65185E-05  6832   0.479E-02    0.113E-02
DAV:  16    -0.233901150049E+03    0.10907E-04   -0.20424E-05  5880   0.239E-02    0.830E-03
DAV:  17    -0.233901144201E+03    0.58477E-05   -0.12410E-05  5312   0.236E-02    0.699E-03
DAV:  18    -0.233901143884E+03    0.31722E-06   -0.75453E-06  4472   0.150E-02
   1 F= -.23390114E+03 E0= -.23390114E+03  d E =-.376592E-21  mag=     8.0000

O, as DFT relaxed it:
C2/m; a 5.628, b 3.272, c 4.215, α 90.0, β 121.6, γ 90.0
O 4i 0.521 0.500 0.156
O–O contacts of 1.21 Å.

The relaxation of O on the coarser k-mesh, printed by the script:
step  energy/eV  volume/Å³  force/(eV/Å)  pressure/GPa  cycles
   1    -11.602     37.096        1.6861          -3.3      19
   2   -11.6032     36.359        1.6812        -3.323      12
   3   -11.6108     32.084        1.4125         -2.62      13
   4  -11.61164     31.813        1.3278         3.004      12
   5  -11.62405     36.474        0.3525        -0.935      14
   6  -11.62739     34.811        0.1658        -0.515      12
   7  -11.62689     31.366        0.0635          0.44      13
   8  -11.63092     33.064        0.2554        -0.515      13
   9  -11.63252     32.194          0.31        -0.506      11
  10  -11.63317      32.34        0.2846         0.635      12
  11  -11.63546     32.888        0.1295        -0.302      12
  12  -11.63578     32.996         0.105        -0.259      11
  13  -11.63597     33.188        0.0412        -0.012      12
  14  -11.63599     33.132        0.0677        -0.212      12
  15  -11.63602     33.067        0.0034        -0.077      12

VASP's OSZICAR for O, on the final 13×12×9 k-mesh:
       N       E                     dE             d eps       ncg     rms          rms(c)
DAV:   1     0.924375863719E+02    0.92438E+02   -0.62604E+03 53468   0.766E+02
DAV:   2    -0.906660554655E+01   -0.10150E+03   -0.86607E+02 66448   0.290E+02
DAV:   3    -0.157668551787E+02   -0.67002E+01   -0.65995E+01 77008   0.691E+01
DAV:   4    -0.158820918928E+02   -0.11524E+00   -0.11513E+00 69795   0.116E+01
DAV:   5    -0.158847923433E+02   -0.27005E-02   -0.27000E-02 74708   0.195E+00
DAV:   6    -0.158848737727E+02   -0.81429E-04   -0.81420E-04 71703   0.354E-01    0.607E+00
DAV:   7    -0.115517134293E+02    0.43332E+01   -0.76152E-01 62235   0.124E+01    0.411E+00
DAV:   8    -0.116418191691E+02   -0.90106E-01   -0.29693E-01 72888   0.553E+00    0.193E+00
DAV:   9    -0.116138672033E+02    0.27952E-01   -0.87766E-02 82500   0.281E+00    0.983E-01
DAV:  10    -0.116348088919E+02   -0.20942E-01   -0.29328E-02 63384   0.196E+00    0.320E-01
DAV:  11    -0.116356512705E+02   -0.84238E-03   -0.21235E-03 70114   0.524E-01    0.127E-01
DAV:  12    -0.116357507495E+02   -0.99479E-04   -0.32635E-04 62334   0.227E-01    0.687E-02
DAV:  13    -0.116358715264E+02   -0.12078E-03   -0.10600E-04 60805   0.107E-01    0.123E-02
DAV:  14    -0.116358759676E+02   -0.44412E-05   -0.63768E-06 76545   0.201E-02    0.783E-03
DAV:  15    -0.116358776485E+02   -0.16809E-05   -0.58873E-06 62097   0.245E-02    0.395E-03
DAV:  16    -0.116358775743E+02    0.74216E-07   -0.82426E-07 63189   0.829E-03
   1 F= -.11635878E+02 E0= -.11635878E+02  d E =-.120708E-17  mag=     2.0000

AlAsO4, as DFT relaxed it:
Cmmm; a 5.984, b 6.306, c 2.828, α 90.0, β 90.0, γ 90.0
Al 2c 0.500 0.000 0.500
As 2a 0.000 0.000 0.000
O 4g 0.700 0.000 0.000
O 4j 0.500 0.309 0.500
Al has 6 O at 1.85–1.95 Å; As has 6 O at 1.79–1.86 Å.

The relaxation of AlAsO4 on the coarser k-mesh, printed by the script:
step  energy/eV  volume/Å³  force/(eV/Å)  pressure/GPa  cycles
   1  -57.46881     53.956        0.1357        -1.712       9
   2  -57.47553     53.371        0.0091          0.05      10

VASP's OSZICAR for AlAsO4, on the final 8×5×5 k-mesh:
       N       E                     dE             d eps       ncg     rms          rms(c)
DAV:   1    -0.574761716723E+02   -0.57476E+02   -0.13594E+00  5120   0.119E+01    0.152E+00
DAV:   2    -0.574764474054E+02   -0.27573E-03   -0.52222E-02  6272   0.185E+00    0.128E+00
DAV:   3    -0.574760400807E+02    0.40732E-03   -0.34680E-03  5952   0.459E-01    0.633E-01
DAV:   4    -0.574761016496E+02   -0.61569E-04   -0.70404E-04  6464   0.237E-01    0.380E-02
DAV:   5    -0.574761169200E+02   -0.15270E-04   -0.65316E-05  6496   0.915E-02    0.193E-02
DAV:   6    -0.574761257015E+02   -0.87815E-05   -0.51778E-06  6336   0.227E-02    0.124E-02
DAV:   7    -0.574761332037E+02   -0.75022E-05   -0.90753E-07  4720   0.926E-03    0.156E-03
DAV:   8    -0.574761339074E+02   -0.70375E-06   -0.25453E-07  4128   0.680E-03
   1 F= -.57476134E+02 E0= -.57476134E+02  d E =-.253424E-41

The lowest states of the two searches for XeO, in the potential:
group  atoms  Å³/atom  meV/atom
P-1       16    38.37       0.0
Pc        16    38.41       0.0
P-1       16    38.39       0.4
P1        16    38.51       0.5
P1        32    38.95       1.0
C2/m       8    38.78       1.2
C2/m       8    38.76       1.2
P21/m      8    38.83       1.3
P1        24    38.93       1.5
P-1        8    38.97       1.5
P-1        8    38.92       1.6
P1        16    38.97       1.9

The lowest of them:
P-1; a 4.340, b 11.889, c 13.379, α 63.7, β 83.5, γ 89.8
Xe 2i 0.847 0.266 0.218
Xe 2i 0.718 0.079 0.593
Xe 2i 0.282 0.421 0.407
Xe 2i 0.154 0.235 0.783
O 2i 0.675 0.920 0.916
O 2i 0.401 0.899 0.950
O 2i 0.326 0.580 0.084
O 2i 0.600 0.600 0.050
O–O contacts of 1.21 Å.

The lowest states of the two searches for XeO2, in the potential:
group  atoms  Å³/atom  meV/atom
P1        24    31.63       0.0
P-1       24    31.53       0.2
P1        24    31.53       0.7
P-1       24    31.66       0.7
P1        24    31.70       0.7
P1        24    31.71       0.9
P1        48    32.05       1.3
P1        48    32.25       1.7
P1        12    32.26       1.8
P1         6    31.95       1.9
P1        24    32.28       2.0
P1        12    32.30       2.0

The lowest of them:
P1; a 4.263, b 13.065, c 14.570, α 70.8, β 88.0, γ 82.1
Xe 0.450 0.588 0.178
Xe 0.062 0.278 0.307
Xe 0.934 0.733 0.369
Xe 0.541 0.423 0.498
Xe 0.435 0.680 0.635
Xe 0.053 0.380 0.770
Xe 0.941 0.633 0.907
Xe 0.553 0.332 0.040
O 0.537 0.888 0.133
O 0.730 0.048 0.237
O 0.996 0.040 0.206
O 0.793 0.873 0.098
O 0.332 0.962 0.426
O 0.283 0.121 0.572
O 0.537 0.123 0.532
O 0.064 0.972 0.455
O 0.875 0.912 0.679
O 0.785 0.136 0.733
O 0.553 0.111 0.781
O 0.625 0.903 0.720
O 0.340 0.875 0.934
O 0.235 0.105 0.983
O 0.962 0.103 0.964
O 0.117 0.914 0.879
O–O contacts of 1.21 Å.

The lowest states of the two searches for XeO3, in the potential:
group  atoms  Å³/atom  meV/atom
P-1       16    27.95       0.0
P-1       32    27.91       0.1
P1        16    27.91       0.3
P1        16    28.03       0.4
P1        16    27.96       0.4
P1        32    28.06       0.4
P1        16    27.96       0.4
P1        16    28.07       0.8
P1        16    28.08       0.9
P1        16    28.09       1.0
P1        16    28.16       1.0
P1        16    28.13       1.2

The lowest of them:
P1; a 4.275, b 8.417, c 13.000, α 97.5, β 93.4, γ 104.4
Xe 0.324 0.623 0.600
Xe 0.846 0.771 0.338
Xe 0.087 0.094 0.660
Xe 0.607 0.243 0.399
O 0.277 0.835 0.878
O 0.652 0.029 0.121
O 0.785 0.691 0.033
O 0.559 0.894 0.867
O 0.505 0.626 0.042
O 0.369 0.972 0.131
O 0.987 0.451 0.849
O 0.177 0.380 0.188
O 0.426 0.240 0.956
O 0.756 0.486 0.809
O 0.147 0.173 0.965
O 0.946 0.414 0.148
O–O contacts of 1.21 Å.

The lowest states of the two searches for XeO4, in the potential:
group  atoms  Å³/atom  meV/atom
P1        20    25.94       0.0
P1        20    26.02       0.1
P1        40    25.99       0.2
P1        20    26.05       0.2
P1        20    26.07       0.2
P1        20    25.98       0.2
P1        20    26.05       1.4
P1        20    26.04       1.5
P1        20    26.24       1.8
P1        20    26.23       2.0
P1        40    26.28       2.1
P1        20    26.40       2.5

The lowest of them:
P1; a 4.252, b 8.479, c 15.245, α 102.1, β 92.3, γ 104.1
Xe 0.989 0.636 0.903
Xe 0.407 0.401 0.091
Xe 0.674 0.955 0.127
Xe 0.723 0.082 0.867
O 0.850 0.392 0.531
O 0.538 0.646 0.463
O 0.775 0.017 0.603
O 0.373 0.065 0.408
O 0.019 0.972 0.586
O 0.615 0.020 0.391
O 0.091 0.340 0.528
O 0.298 0.698 0.466
O 0.882 0.728 0.296
O 0.275 0.335 0.731
O 0.091 0.334 0.318
O 0.564 0.680 0.676
O 0.516 0.310 0.698
O 0.122 0.702 0.262
O 0.821 0.356 0.318
O 0.295 0.704 0.676
O–O contacts of 1.21 Å.

The lowest states of the two searches for Al2XeO4, in the potential:
group  atoms  Å³/atom  meV/atom
P1        56    18.98       0.0
P1        56    18.84       0.6
P1        56    18.83       0.7
P1        56    18.88       0.7
P1        56    18.80       0.8
P1        56    18.78       0.8
P1        56    18.70      46.2
P1        56    18.38      46.3
P1        56    18.44      46.4
P1        56    18.89      46.5
P1        56    18.38      46.6
P1        56    18.38      46.6

The lowest of them:
P1; a 7.865, b 7.898, c 17.529, α 91.4, β 102.4, γ 91.3
Al 0.020 0.425 0.718
Al 0.629 0.298 0.686
Al 0.815 0.540 0.551
Al 0.064 0.290 0.551
Al 0.769 0.675 0.718
Al 0.379 0.548 0.686
Al 0.924 0.913 0.519
Al 0.674 0.163 0.519
Al 0.519 0.925 0.718
Al 0.315 0.039 0.551
Al 0.564 0.790 0.551
Al 0.129 0.799 0.686
Al 0.879 0.048 0.686
Al 0.424 0.412 0.519
Al 0.269 0.175 0.718
Al 0.174 0.662 0.519
Xe 0.902 0.118 0.158
Xe 0.410 0.315 0.140
Xe 0.160 0.525 0.930
Xe 0.091 0.024 0.936
Xe 0.655 0.350 0.930
Xe 0.332 0.906 0.315
Xe 0.956 0.619 0.128
Xe 0.592 0.851 0.937
O 0.512 0.161 0.734
O 0.718 0.668 0.611
O 0.762 0.911 0.735
O 0.968 0.418 0.611
O 0.725 0.169 0.626
O 0.432 0.177 0.503
O 0.475 0.419 0.626
O 0.651 0.396 0.503
O 0.681 0.927 0.503
O 0.838 0.890 0.345
O 0.901 0.146 0.503
O 0.800 0.364 0.340
O 0.793 0.442 0.735
O 0.691 0.252 0.335
O 0.525 0.800 0.143
O 0.043 0.192 0.735
O 0.012 0.661 0.734
O 0.218 0.168 0.611
O 0.262 0.411 0.735
O 0.468 0.918 0.611
O 0.226 0.669 0.626
O 0.932 0.677 0.503
O 0.975 0.920 0.626
O 0.151 0.896 0.503
O 0.181 0.427 0.503
O 0.330 0.400 0.347
O 0.401 0.646 0.503
O 0.851 0.753 0.316
O 0.292 0.942 0.735
O 0.379 0.819 0.107
O 0.182 0.433 0.317
O 0.543 0.692 0.735
Al has 4 or 5 O at 1.74–1.88 Å; O–O contacts of 1.21 Å.

The lowest states of the two searches for As2XeO6, in the potential:
group  atoms  Å³/atom  meV/atom
P-1       18    19.68       0.0
P1        18    19.90       0.2
P1        18    20.70       1.1
P1        18    20.70       1.3
P1        18    19.94       1.6
P1        18    21.39       3.3
P1        18    19.55      84.8
P1        36    19.74      86.9
P1        18    19.81      86.9
P1        36    20.55      87.4
P1        18    21.70      90.8
P1        18    20.96      91.4

The lowest of them:
P-1; a 6.732, b 6.776, c 8.499, α 66.7, β 84.2, γ 87.1
As 2i 0.485 0.700 0.995
As 2i 0.801 0.012 0.006
Xe 2i 0.028 0.687 0.630
O 2i 0.528 0.424 0.147
O 2i 0.982 0.971 0.147
O 2i 0.273 0.228 0.997
O 2i 0.716 0.267 0.866
O 2i 0.593 0.039 0.145
O 2i 0.472 0.410 0.545
As has 5 O at 1.73–1.83 Å; O–O contacts of 1.21 Å.
